# A search for the easiest sulfiding for F2-1: YScAl16Hg2O28

Its self-consistent runs, the preliminary ones and those for corrections included. Energies and band edges depend on the cutoff and k-points, and different programs and functionals share no zero
| Program | Functional | Cutoff (eV) | Cell | Å³/atom | k-points | Energy (eV) | Pressure (GPa) | Largest force (eV/Å) |
| --- | --- | --- | --- | --- | --- | --- | --- | --- |
| VASP | r2scan+rvv10 (spin) | 500 | Al4O6 | 8.514 | 13 | −95.09788 |  | 0.0292 |
| VASP | r2scan+rvv10 | 600 | Al4O6 | 8.441 | 10 | −95.10422 | 0.030 | 0.0027 |
| VASP | r2scan+rvv10 | 600 | Al4O6 | 8.441 | 32 | −95.10554 | 0.064 | 0.0028 |
| VASP | r2scan+rvv10 (spin) | 500 | Hg4O4 | 16.745 | 16 | −221.33204 |  | 0.0650 |
| VASP | r2scan+rvv10 | 600 | Hg4O4 | 16.084 | 10 | −221.40338 | 0.040 | 0.0021 |
| VASP | r2scan+rvv10 | 600 | Hg4O4 | 16.084 | 36 | −221.39152 | 0.082 | 0.0040 |
| VASP | r2scan+rvv10 (spin) | 500 | Sc6Al2O12 | 11.014 | 6 | −239.67618 |  | 0.1189 |
| VASP | r2scan+rvv10 | 600 | Sc6Al2O12 | 10.898 | 6 | −239.73476 | 0.063 | 0.0097 |
| VASP | r2scan+rvv10 | 600 | Sc6Al2O12 | 10.898 | 20 | −239.73561 | 0.031 | 0.0108 |
| VASP | r2scan+rvv10 (spin) | 500 | Y12Al20O48 | 10.815 | 3 | −942.41381 |  | 0.0539 |
| VASP | r2scan+rvv10 | 600 | Y12Al20O48 | 10.757 | 3 | −942.42370 | 0.024 | 0.0019 |
| VASP | r2scan+rvv10 | 600 | Y12Al20O48 | 10.757 | 4 | −942.42467 | 0.025 | 0.0017 |
| VASP | r2scan+rvv10 | 600 | S1H2 | 650.000 | 1 | −14.82476 | −0.001 | 0.0002 |
| VASP | r2scan+rvv10 | 600 | O1H2 | 650.000 | 1 | −15.06425 | −0.002 | 0.0013 |
| VASP | r2scan+rvv10 | 600 | O1H2 | 650.000 | 1 | −15.06427 | −0.002 | 0.0012 |
| VASP | r2scan+rvv10 (spin) | 500 | Hg3S3 | 25.115 | 7 | −170.94647 |  | 0.0674 |
| VASP | r2scan+rvv10 | 600 | Hg3S3 | 23.962 | 7 | −170.99337 | 0.068 | 0.0018 |
| VASP | r2scan+rvv10 | 600 | Hg3S3 | 23.962 | 28 | −171.01184 | 0.075 | 0.0228 |
| VASP | r2scan+rvv10 (spin) | 500 | Y8S12 | 21.626 | 8 | −303.10258 |  | 0.0656 |
| VASP | r2scan+rvv10 | 600 | Y8S12 | 21.426 | 8 | −303.12137 | −0.020 | 0.0082 |
| VASP | r2scan+rvv10 | 600 | Y8S12 | 21.426 | 19 | −303.14271 | 0.036 | 0.0189 |
| VASP | r2scan+rvv10 (spin) | 500 | Sc4S2O4 | 13.589 | 10 | −126.97670 |  | 0.0275 |
| VASP | r2scan+rvv10 | 600 | Sc4S2O4 | 13.398 | 10 | −127.01422 | 0.162 | 0.0072 |
| VASP | r2scan+rvv10 | 600 | Sc4S2O4 | 13.398 | 24 | −127.02069 | 0.145 | 0.0053 |
| VASP | r2scan+rvv10 (spin) | 500 | Y2S1O2 | 16.447 | 12 | −77.34283 |  | 0.0559 |
| VASP | r2scan+rvv10 | 600 | Y2S1O2 | 16.312 | 12 | −77.34453 | 0.078 | 0.0052 |
| VASP | r2scan+rvv10 | 600 | Y2S1O2 | 16.312 | 38 | −77.34572 | 0.069 | 0.0052 |
